# Searches of neighbouring compositions: Fe3Si4Se12F

DFT here is VASP in r²SCAN+rVV10. “The potential” is a learned interatomic potential.

The lowest states of the two searches for Fe3Si5Se14F, in the potential:
group  atoms  Å³/atom  meV/atom
P1        46    26.20       0.0
P1        46    25.32       1.3
P1        46    26.22       2.5
P1        46    25.48       4.4
P1        46    25.63       5.7
P1        46    25.93       6.1
P1        23    26.49      19.6
P1        46    26.16      22.7
P1        23    26.61      25.5
P1        46    27.43      25.9
P1        23    24.93      26.0
P1        46    25.50      26.4

The lowest of them:
P1; a 9.347, b 11.991, c 12.762, α 104.8, β 109.4, γ 105.2
Fe 0.645 0.783 0.385
Fe 0.174 0.873 0.407
Fe 0.918 0.033 0.312
Fe 0.653 0.309 0.384
Fe 0.172 0.416 0.298
Fe 0.913 0.508 0.299
Si 0.386 0.200 0.531
Si 0.668 0.071 0.507
Si 0.184 0.998 0.885
Si 0.199 0.252 0.887
Si 0.796 0.741 0.189
Si 0.353 0.696 0.515
Si 0.568 0.501 0.548
Si 0.199 0.504 0.889
Si 0.185 0.750 0.887
Si 0.772 0.203 0.102
Se 0.379 0.152 0.338
Se 0.808 0.180 0.424
Se 0.332 0.871 0.603
Se 0.409 0.960 0.346
Se 0.622 0.191 0.652
Se 0.072 0.311 0.738
Se 0.875 0.704 0.363
Se 0.016 0.870 0.192
Se 0.031 0.108 0.926
Se 0.635 0.846 0.208
Se 0.353 0.142 0.847
Se 0.311 0.942 0.037
Se 0.146 0.071 0.512
Se 0.795 0.956 0.576
Se 0.346 0.685 0.332
Se 0.136 0.518 0.476
Se 0.401 0.394 0.616
Se 0.456 0.434 0.344
Se 0.597 0.699 0.640
Se 0.041 0.804 0.739
Se 0.003 0.189 0.219
Se 0.808 0.296 0.975
Se 0.034 0.602 0.931
Se 0.658 0.319 0.195
Se 0.352 0.653 0.847
Se 0.338 0.446 0.037
Se 0.013 0.477 0.142
Se 0.806 0.474 0.580
F 0.643 0.064 0.024
F 0.709 0.613 0.077
Fe has 4 or 5 Se at 2.41–2.76 Å; Si has 4 Se/F at 1.58–2.35 Å; Se–Se contacts of 2.38–2.41 Å.

The lowest states of the two searches for Fe3Si3Se10F, in the potential:
group  atoms  Å³/atom  meV/atom
Cm        34    23.40       0.0
Cm        17    23.23       1.1
P1        34    23.38       2.5
P1        34    23.26       4.3
Cm        34    23.51       5.0
P1        34    23.07       6.9
Cm        17    23.12      13.2
P1        34    22.75      15.7
Cm        17    23.15      17.9
Cm        17    23.21      18.2
Cm        17    22.90      18.9
Cm        17    23.71      24.1

The lowest of them:
Cm; a 37.880, b 3.486, c 12.102, α 90.0, β 95.2, γ 90.0
Fe 2a 0.317 0.000 0.946
Fe 2a 0.253 0.500 0.887
Fe 2a 0.071 0.000 0.307
Fe 2a 0.314 0.000 0.390
Fe 2a 0.253 0.500 0.397
Fe 2a 0.068 0.000 0.807
Si 2a 0.025 0.500 0.562
Si 2a 0.403 0.500 0.363
Si 2a 0.168 0.000 0.828
Si 2a 0.025 0.500 0.064
Si 2a 0.396 0.500 0.811
Si 2a 0.169 0.000 0.342
Se 2a 0.122 0.000 0.439
Se 2a 0.080 0.500 0.157
Se 2a 0.030 0.500 0.377
Se 2a 0.435 0.000 0.306
Se 2a 0.491 0.500 0.113
Se 2a 0.366 0.500 0.966
Se 2a 0.291 0.500 0.056
Se 2a 0.279 0.000 0.777
Se 2a 0.174 0.500 0.221
Se 2a 0.214 0.000 0.964
Se 2a 0.121 0.000 0.928
Se 2a 0.079 0.500 0.660
Se 2a 0.027 0.500 0.877
Se 2a 0.490 0.500 0.607
Se 2a 0.347 0.500 0.286
Se 2a 0.383 0.000 0.695
Se 2a 0.304 0.500 0.525
Se 2a 0.262 0.000 0.263
Se 2a 0.174 0.500 0.708
Se 2a 0.216 0.000 0.480
F 2a 0.403 0.500 0.494
F 2a 0.437 0.500 0.854
Fe has 5 Se at 2.38–2.56 Å; Si has 4 Se/F at 1.58–2.31 Å.

The lowest states of the two searches for Fe5Si6Se19F, in the potential:
group  atoms  Å³/atom  meV/atom
P1        62    25.89       0.0
P1        62    27.18       0.3
P1        62    27.24       1.0
P1        62    26.09       1.1
P1        62    26.91       2.9
P1        62    27.21       3.0
P1        62    27.93       3.3
P1        62    25.85       3.4
P1        62    27.34       4.4
P1        62    25.83       6.9
P1        62    25.78       7.7
P1        62    26.34       7.8

The lowest of them:
P1; a 9.609, b 11.685, c 14.823, α 85.1, β 75.7, γ 86.2
Fe 0.950 0.632 0.436
Fe 0.963 0.237 0.489
Fe 0.511 0.752 0.998
Fe 0.944 0.291 0.966
Fe 0.649 0.766 0.637
Fe 0.164 0.204 0.130
Fe 0.835 0.772 0.042
Fe 0.618 0.307 0.457
Fe 0.147 0.698 0.961
Fe 0.315 0.235 0.528
Si 0.177 0.871 0.098
Si 0.284 0.458 0.415
Si 0.816 0.596 0.901
Si 0.644 0.111 0.608
Si 0.520 0.924 0.147
Si 0.980 0.405 0.318
Si 0.515 0.541 0.789
Si 0.004 0.075 0.661
Si 0.544 0.214 0.078
Si 0.033 0.780 0.594
Si 0.360 0.368 0.943
Si 0.324 0.749 0.478
Se 0.116 0.813 0.434
Se 0.448 0.596 0.407
Se 0.040 0.019 0.155
Se 0.522 0.957 0.677
Se 0.924 0.436 0.840
Se 0.303 0.864 0.945
Se 0.140 0.402 0.552
Se 0.685 0.597 0.052
Se 0.762 0.119 0.454
Se 0.849 0.461 0.214
Se 0.534 0.578 0.639
Se 0.125 0.112 0.766
Se 0.821 0.429 0.458
Se 0.661 0.924 0.002
Se 0.156 0.082 0.518
Se 0.277 0.535 0.875
Se 0.882 0.638 0.610
Se 0.926 0.114 0.897
Se 0.461 0.904 0.428
Se 0.389 0.375 0.093
Se 0.811 0.203 0.670
Se 0.635 0.687 0.830
Se 0.087 0.232 0.310
Se 0.351 0.788 0.176
Se 0.029 0.393 0.086
Se 0.679 0.839 0.465
Se 0.755 0.223 0.105
Se 0.798 0.726 0.343
Se 0.218 0.222 0.947
Se 0.239 0.728 0.636
Se 0.152 0.540 0.310
Se 0.406 0.094 0.191
Se 0.886 0.909 0.680
Se 0.578 0.362 0.840
Se 0.964 0.747 0.874
Se 0.482 0.266 0.624
Se 0.030 0.717 0.127
Se 0.439 0.308 0.361
F 0.541 0.169 0.980
F 0.620 0.882 0.215
Fe has 4 to 6 Se at 2.39–3.00 Å; Si has 4 Se/F at 1.59–2.39 Å; Se–Se contacts of 2.35–2.37 Å.

The lowest states of the two searches for Fe4Si6Se17F2, in the potential:
group  atoms  Å³/atom  meV/atom
P1        58    25.66       0.0
P1        58    25.33       0.7
P1        58    25.32       1.0
P1        58    25.43       1.1
P1        58    25.45       1.7
P1        58    25.33       2.9
P1        58    26.72      19.0
P1        58    26.71      19.1
P1        58    26.88      20.9
P1        58    28.21      22.9
P1        58    26.95      24.1
P1        58    26.52      24.2

The lowest of them:
P1; a 9.781, b 12.636, c 12.992, α 100.9, β 107.0, γ 95.6
Fe 0.414 0.318 0.879
Fe 0.216 0.151 0.914
Fe 0.848 0.963 0.362
Fe 0.114 0.959 0.302
Fe 0.694 0.560 0.927
Fe 0.349 0.279 0.327
Fe 0.475 0.111 0.379
Fe 0.452 0.477 0.139
Si 0.335 0.029 0.125
Si 0.003 0.191 0.287
Si 0.843 0.242 0.497
Si 0.305 0.579 0.799
Si 0.974 0.755 0.397
Si 0.447 0.095 0.794
Si 0.762 0.678 0.164
Si 0.853 0.806 0.800
Si 0.302 0.565 0.293
Si 0.237 0.628 0.545
Si 0.742 0.004 0.744
Si 0.960 0.594 0.834
Se 0.086 0.927 0.482
Se 0.366 0.715 0.720
Se 0.198 0.163 0.416
Se 0.869 0.307 0.352
Se 0.882 0.019 0.197
Se 0.511 0.012 0.646
Se 0.309 0.973 0.852
Se 0.723 0.072 0.470
Se 0.445 0.929 0.015
Se 0.855 0.887 0.656
Se 0.245 0.170 0.727
Se 0.101 0.284 0.177
Se 0.745 0.928 0.889
Se 0.339 0.929 0.257
Se 0.678 0.746 0.020
Se 0.614 0.217 0.929
Se 0.491 0.186 0.217
Se 0.497 0.280 0.524
Se 0.738 0.372 0.576
Se 0.480 0.462 0.331
Se 0.342 0.711 0.441
Se 0.074 0.469 0.250
Se 0.074 0.493 0.724
Se 0.924 0.496 0.949
Se 0.993 0.630 0.502
Se 0.691 0.493 0.118
Se 0.459 0.459 0.783
Se 0.738 0.629 0.732
Se 0.343 0.638 0.158
Se 0.267 0.350 0.994
Se 0.727 0.761 0.331
Se 0.116 0.060 0.034
Se 0.068 0.774 0.905
Se 0.014 0.718 0.230
F 0.330 0.636 0.923
F 0.000 0.245 0.578
F 0.836 0.122 0.780
F 0.253 0.503 0.528
Fe has 4 or 5 Se at 2.37–3.00 Å; Si has 4 Se/F at 1.58–2.36 Å; Se–Se contacts of 2.35–2.41 Å.

The lowest states of the two searches for Fe4Si5Se15F2, in the potential:
group  atoms  Å³/atom  meV/atom
P1        26    24.46       0.0
P1        52    24.48       8.4
P1        52    24.51       9.5
P1        52    24.99      10.5
P1        26    24.32      10.8
P1        52    24.64      12.8
P1        52    25.40      18.4
P1        52    25.52      19.3
P1        52    25.64      19.5
P1        52    25.59      19.5
P1        52    25.57      20.6
P1        52    25.47      20.7

The lowest of them:
P1; a 6.946, b 7.016, c 13.472, α 92.3, β 103.4, γ 94.2
Fe 0.788 0.731 0.225
Fe 0.971 0.859 0.753
Fe 0.785 0.603 0.518
Fe 0.027 0.881 0.082
Si 0.326 0.668 0.336
Si 0.956 0.297 0.685
Si 0.618 0.996 0.516
Si 0.598 0.667 0.903
Si 0.476 0.978 0.022
Se 0.785 0.141 0.056
Se 0.630 0.297 0.590
Se 0.903 0.962 0.458
Se 0.607 0.783 0.633
Se 0.857 0.080 0.233
Se 0.293 0.133 0.102
Se 0.923 0.685 0.913
Se 0.090 0.594 0.191
Se 0.993 0.190 0.838
Se 0.117 0.061 0.616
Se 0.365 0.989 0.375
Se 0.096 0.581 0.653
Se 0.517 0.660 0.060
Se 0.420 0.921 0.847
Se 0.610 0.529 0.331
F 0.498 0.478 0.837
F 0.248 0.564 0.424
Fe has 4 or 5 Se at 2.42–2.80 Å; Si has 4 Se/F at 1.58–2.34 Å; Se–Se contacts of 2.35–2.38 Å.

The lowest states of the two searches for Fe4Si7Se19F2, in the potential:
group  atoms  Å³/atom  meV/atom
P1        64    25.71       0.0
P1        64    26.30       2.5
P1        64    26.25       3.6
P1        64    24.68       4.0
P1        64    26.51       4.0
P1        64    25.64       5.5
P1        64    25.53       5.5
P1        64    24.59       5.7
P1        64    25.32       5.7
P1        64    26.66       6.1
P1        64    26.51       6.2
P1        64    26.15       7.1

The lowest of them:
P1; a 6.447, b 16.023, c 16.606, α 96.6, β 99.4, γ 100.5
Fe 0.473 0.096 0.247
Fe 0.294 0.514 0.644
Fe 0.511 0.833 0.227
Fe 0.936 0.115 0.859
Fe 0.842 0.176 0.470
Fe 0.253 0.270 0.580
Fe 0.431 0.049 0.916
Fe 0.445 0.882 0.058
Si 0.339 0.254 0.387
Si 0.440 0.953 0.413
Si 0.152 0.004 0.519
Si 0.387 0.418 0.095
Si 0.433 0.617 0.883
Si 0.279 0.382 0.771
Si 0.333 0.625 0.044
Si 0.527 0.309 0.211
Si 0.144 0.730 0.762
Si 0.938 0.637 0.363
Si 0.526 0.179 0.796
Si 0.964 0.980 0.976
Si 0.128 0.722 0.584
Si 0.321 0.577 0.485
Se 0.100 0.974 0.381
Se 0.112 0.577 0.917
Se 0.252 0.747 0.102
Se 0.209 0.904 0.935
Se 0.511 0.489 0.537
Se 0.250 0.593 0.350
Se 0.131 0.343 0.879
Se 0.483 0.742 0.830
Se 0.722 0.425 0.167
Se 0.136 0.835 0.683
Se 0.673 0.195 0.180
Se 0.472 0.821 0.366
Se 0.763 0.139 0.725
Se 0.515 0.516 0.788
Se 0.233 0.530 0.128
Se 0.470 0.387 0.969
Se 0.662 0.640 0.006
Se 0.681 0.054 0.366
Se 0.054 0.122 0.581
Se 0.177 0.152 0.279
Se 0.489 0.981 0.554
Se 0.046 0.373 0.653
Se 0.189 0.307 0.139
Se 0.715 0.970 0.859
Se 0.766 0.665 0.240
Se 0.915 0.740 0.467
Se 0.534 0.229 0.506
Se 0.520 0.303 0.734
Se 0.173 0.116 0.996
Se 0.817 0.959 0.087
Se 0.354 0.951 0.182
Se 0.231 0.074 0.779
Se 0.069 0.303 0.440
Se 0.458 0.708 0.567
Se 0.014 0.613 0.662
Se 0.555 0.364 0.346
Se 0.688 0.197 0.931
Se 0.862 0.808 0.215
F 0.986 0.935 0.551
F 0.079 0.547 0.501
F 0.973 0.727 0.820
F 0.768 0.554 0.370
Fe has 4 or 5 Se at 2.36–2.79 Å; Si has 4 Se/F at 1.58–2.37 Å; Se–Se contacts of 2.36–2.38 Å.
